# Local structure and the atoms' vibrations: Sm4Au3Br11, polymorph S14

The nominal charges in Sm4Au3Br11 are Sm +2, Au +1 and Br -1.

Local structure and the atoms' vibrations of polymorph S14: near contacts, from the learned potential's harmonic phonons
| Pair | Contacts in the primitive cell | Mean length (Å) | Static variance (Å²) | Thermal σ² at 20 K (Å²) | At 300 K | Range of lengths (Å) | Range of σ² at 300 K |
| --- | --- | --- | --- | --- | --- | --- | --- |
| Sm–Br from 2.84 Å | 54 | 2.984 | 0.0094 | 0.0027 | 0.0116 | 2.838 to 3.277 | 0.0059 to 0.0380 |
| Sm–Br from 3.48 Å | 4 | 3.522 | 0.0016 | 0.0110 | 0.1225 | 3.482 to 3.561 | 0.0718 to 0.1732 |
| Au–Br | 4 | 2.527 | 0.0041 | 0.0017 | 0.0050 | 2.463 to 2.591 | 0.0033 to 0.0068 |
| Sm–Au from 3.13 Å | 12 | 3.280 | 0.0158 | 0.0031 | 0.0234 | 3.130 to 3.475 | 0.0128 to 0.0372 |
| Sm–Au from 3.81 Å | 2 | 3.815 | 0.0000 | 0.0070 | 0.0776 | 3.815 to 3.815 | 0.0776 to 0.0776 |
| Au–Au from 2.55 Å | 10 | 2.718 | 0.0087 | 0.0016 | 0.0076 | 2.554 to 2.825 | 0.0030 to 0.0129 |
| Au–Au from 3.16 Å | 2 | 3.159 | 0.0000 | 0.0033 | 0.0285 | 3.159 to 3.159 | 0.0285 to 0.0285 |

The atoms' vibrations in S14, where β is the reduced partition function ratio for a nominal isotope one unit heavier than the element's mean mass
| Element | Kinetic energy at 300 K (meV) | Mean force constant (N/m) | 1000 ln β per mass unit at 300 K | At 600 K |
| --- | --- | --- | --- | --- |
| Br | 39.83 | 67 | 0.50 | 0.13 |
| Sm | 39.66 | 106 | 0.23 | 0.06 |
| Au | 39.54 | 121 | 0.15 | 0.04 |

Limits and warnings
The motion is harmonic, so the peaks are symmetric. These values have no error bar of their own.
For these phonons DFT's structure of S14 was relaxed afresh in the learned potential, which changed it by −4.2% in volume and up to 0.34 Å in an atom's place. The phonons are those of the result, which can differ from the search's structure too.
The potential has no spins, so magnetic order, its heat capacity and its coupling to the lattice are left out.
In S14 46% of the rms force at 600 K isn't harmonic, so its values at that temperature and above are rough.
No separate long-range electric term is added to the phonons, so the splitting of longitudinal from transverse optical modes is missing at Γ and rough near it.
Neutrons are strongly absorbed by natural Sm, and that absorption is left out.

Wall time and hardware
The phonons, the pair distributions and the neutron spectra together, in the learned potential, for S14 (36 atoms in the cell): 29 s on one H100 and 20 CPU cores, both shared with up to five other calculations.
